# HSE06 under pressure for S3: RbMgAuBr4

Its self-consistent runs, the preliminary ones and those for corrections included. Energies and band edges depend on the cutoff and k-points, and different programs and functionals share no zero. A gap that is reported also takes in k-points off these meshes
| Program | Functional | Cutoff (eV) | Cell | Å³/atom | k-points | Energy (eV) | Band edges on its mesh (eV) | Pressure (GPa) | Largest force (eV/Å) |
| --- | --- | --- | --- | --- | --- | --- | --- | --- | --- |
| Our DFT code | r2scan+rvv10 | 500 | Rb4Mg4Au4Br16 | 29.873 | 31 | −118152.24461 | 4.1343 6.6016 | −0.032 | 0.0020 |
| Our DFT code | r2scan+rvv10 | 500 | Rb4Mg4Au4Br16 | 30.173 | 31 | −118152.23432 | 4.0333 6.5024 | −0.234 | 0.0017 |
| Our DFT code | r2scan+rvv10 | 500 | Rb4Mg4Au4Br16 | 30.173 | 31 | −118152.23551 | 4.0303 6.4938 | −0.231 | 0.0014 |
| Our DFT code | r2scan+rvv10 | 500 | Rb4Mg4Au4Br16 | 30.173 | 31 | −118152.23353 | 4.0207 6.4856 | −0.226 | 0.0016 |
| Our DFT code | r2scan+rvv10 | 500 | Rb4Mg4Au4Br16 | 29.873 | 31 | −118152.24038 | 4.1633 6.5784 | −0.054 | 0.0015 |
| Our DFT code | r2scan+rvv10 | 500 | Rb4Mg4Au4Br16 | 29.873 | 31 | −118152.24177 | 4.1249 6.5889 | −0.047 | 0.0020 |
| Our DFT code | r2scan+rvv10 | 500 | Rb4Mg4Au4Br16 | 29.873 | 31 | −118152.23871 | 4.1413 6.5979 | −0.040 | 0.0012 |
| Our DFT code | r2scan+rvv10 | 500 | Rb4Mg4Au4Br16 | 29.281 | 31 | −118152.22775 | 4.3584 6.8091 | 0.390 | 0.0023 |
| Our DFT code | r2scan+rvv10 | 500 | Rb4Mg4Au4Br16 | 30.476 | 31 | −118152.22005 | 3.9152 6.3983 | −0.403 | 0.0008 |
| Our DFT code | hse06 | 500 | Rb4Mg4Au4Br16 | 29.873 | 6 | −117979.97518 | 3.7053 6.9293 |  |  |
| Our DFT code | r2scan+rvv10 | 500 | Rb4Mg4Au4Br16 | 29.281 | 10 | −118152.22762 | 4.3476 6.8091 |  |  |
| Our DFT code | r2scan+rvv10 | 500 | Rb4Mg4Au4Br16 | 29.873 | 10 | −118152.24454 | 4.1242 6.6016 |  |  |
| Our DFT code | r2scan+rvv10 | 500 | Rb4Mg4Au4Br16 | 30.476 | 10 | −118152.21997 | 3.9056 6.3983 |  |  |
| Our DFT code | hse06 | 500 | Rb4Mg4Au4Br16 | 29.281 | 6 | −117979.81606 | 3.9431 7.1408 |  |  |
| Our DFT code | hse06 | 500 | Rb4Mg4Au4Br16 | 29.873 | 6 | −117979.97124 | 3.7178 6.9336 |  |  |
| Our DFT code | hse06 | 500 | Rb4Mg4Au4Br16 | 30.476 | 6 | −117980.08613 | 3.4972 6.7303 |  |  |
